# A search for the first reaction for S57: K12Mg4Zn3Sn5F36

Its self-consistent runs, the preliminary ones and those for corrections included. Energies and band edges depend on the cutoff and k-points, and different programs and functionals share no zero
| Program | Functional | Cutoff (eV) | Cell | Å³/atom | k-points | Energy (eV) | Pressure (GPa) | Largest force (eV/Å) |
| --- | --- | --- | --- | --- | --- | --- | --- | --- |
| VASP | r2scan+rvv10 (spin) | 500 | K1Mg1F3 | 12.656 | 10 | −38.78097 |  | 0.0000 |
| VASP | r2scan+rvv10 | 600 | K1Mg1F3 | 12.374 | 8 | −38.78333 | −0.049 | 0.0000 |
| VASP | r2scan+rvv10 | 600 | K1Mg1F3 | 12.374 | 28 | −38.78333 | −0.046 | 0.0000 |
| VASP | r2scan+rvv10 (spin) | 500 | K8Sn8F24 | 18.954 | 6 | −436.73153 |  | 0.0994 |
| VASP | r2scan+rvv10 | 600 | K8Sn8F24 | 17.909 | 6 | −436.90097 | 0.053 | 0.0091 |
| VASP | r2scan+rvv10 | 600 | K8Sn8F24 | 17.909 | 19 | −436.89854 | −0.020 | 0.0091 |
| VASP | r2scan+rvv10 (spin) | 500 | K1Zn1F3 | 13.207 | 10 | −39.43371 |  | 0.0000 |
| VASP | r2scan+rvv10 | 600 | K1Zn1F3 | 13.108 | 8 | −39.42547 | −0.063 | 0.0000 |
| VASP | r2scan+rvv10 | 600 | K1Zn1F3 | 13.108 | 28 | −39.42582 | −0.052 | 0.0000 |
| VASP | r2scan+rvv10 (spin) | 500 | F4 | 16.223 | 26 | −11.47967 |  | 0.2208 |
| VASP | r2scan+rvv10 | 600 | F4 | 12.838 | 18 | −11.53377 | −0.118 | 0.0324 |
| VASP | r2scan+rvv10 | 600 | F4 | 12.974 | 21 | −11.53539 | −0.005 | 0.0042 |
| VASP | r2scan+rvv10 | 600 | F4 | 12.974 | 105 | −11.53543 | −0.077 | 0.0053 |
| VASP | r2scan+rvv10 (spin) | 500 | Mg2F4 | 10.788 | 20 | −42.61829 |  | 0.0567 |
| VASP | r2scan+rvv10 | 600 | Mg2F4 | 10.663 | 16 | −42.62235 | −0.072 | 0.0026 |
| VASP | r2scan+rvv10 | 600 | Mg2F4 | 10.663 | 63 | −42.62247 | −0.071 | 0.0030 |
| VASP | r2scan+rvv10 (spin) | 500 | Mg2F4 | 10.794 | 15 | −42.63151 |  | 0.0286 |
| VASP | r2scan+rvv10 | 600 | Mg2F4 | 10.663 | 12 | −42.62252 | −0.068 | 0.0003 |
| VASP | r2scan+rvv10 | 600 | Mg2F4 | 10.663 | 42 | −42.62253 | −0.066 | 0.0005 |
| VASP | r2scan+rvv10 (spin) | 500 | Mg4F8 | 10.657 | 12 | −85.18951 |  | 0.0199 |
| VASP | r2scan+rvv10 | 600 | Mg4F8 | 10.514 | 12 | −85.16950 | −0.092 | 0.0021 |
| VASP | r2scan+rvv10 | 600 | Mg4F8 | 10.514 | 39 | −85.16970 | −0.090 | 0.0026 |
| VASP | r2scan+rvv10 (spin) | 500 | Sn8F16 | 18.086 | 6 | −297.78426 |  | 0.1090 |
| VASP | r2scan+rvv10 | 600 | Sn8F16 | 16.640 | 6 | −297.94429 | 0.042 | 0.0142 |
| VASP | r2scan+rvv10 | 600 | Sn8F16 | 16.640 | 20 | −297.94739 | 0.076 | 0.0173 |
| VASP | r2scan+rvv10 (spin) | 500 | K6Sn12F30 | 18.760 | 6 | −551.45131 |  | 0.1247 |
| VASP | r2scan+rvv10 | 600 | K6Sn12F30 | 17.874 | 3 | −551.67979 | 0.027 | 0.0350 |
| VASP | r2scan+rvv10 | 600 | K6Sn12F30 | 17.874 | 14 | −551.67996 | 0.014 | 0.0347 |
